# More states and competing phases in DFT: Sn5PbCO4

DFT here is VASP in r²SCAN+rVV10.

SnO2, as DFT relaxed it:
P42/mnm; a 4.747, b 4.747, c 3.201, α 90.0, β 90.0, γ 90.0
Sn 2a 0.500 0.500 0.500
O 4f 0.194 0.806 0.500
Sn has 6 O at 2.05–2.06 Å.

The relaxation of SnO2 on the coarser k-mesh, printed by the script:
step  energy/eV  volume/Å³  force/(eV/Å)  pressure/GPa  cycles
   1  -83.33598     72.544         0.046        -0.988       8
   2  -83.33777      72.13        0.0026         0.104       9

VASP's OSZICAR for SnO2, on the final 7×5×5 k-mesh:
       N       E                     dE             d eps       ncg     rms          rms(c)
DAV:   1    -0.833416128630E+02   -0.83342E+02   -0.18759E+00  4016   0.265E+01    0.229E+00
DAV:   2    -0.833385748461E+02    0.30380E-02   -0.94880E-02  3664   0.938E+00    0.171E+00
DAV:   3    -0.833402067405E+02   -0.16319E-02   -0.10045E-02  3616   0.102E+00    0.632E-01
DAV:   4    -0.833404469213E+02   -0.24018E-03   -0.78759E-04  3856   0.850E-01    0.641E-02
DAV:   5    -0.833404718805E+02   -0.24959E-04   -0.13514E-04  3952   0.106E-01    0.181E-02
DAV:   6    -0.833404690413E+02    0.28392E-05   -0.40194E-06  3328   0.112E-01    0.559E-03
DAV:   7    -0.833404681975E+02    0.84385E-06   -0.52060E-07  2208   0.148E-02
   1 F= -.83340468E+02 E0= -.83340468E+02  d E =-.139607E-38

C, as DFT relaxed it:
R-3m; a 2.455, b 2.455, c 9.983, α 90.0, β 90.0, γ 120.0
C 6c 0.333 0.667 0.833
C–C contacts of 1.42 Å.

The relaxation of C on the coarser k-mesh, printed by the script:
step  energy/eV  volume/Å³  force/(eV/Å)  pressure/GPa  cycles
   1  -19.74072     18.795        0.0111        -0.225       6
   2   -19.7448     18.413        0.0983        -0.179       8
   3  -19.75034     17.425        0.1488         0.029       8
   4  -19.75082     17.332        0.0632        -0.023       6
   5  -19.75098     17.366        0.0048         -0.03       7

VASP's OSZICAR for C, on the final 17×16×10 k-mesh:
       N       E                     dE             d eps       ncg     rms          rms(c)
DAV:   1    -0.197526314751E+02   -0.19753E+02   -0.26505E-01 47522   0.656E+00    0.392E-01
DAV:   2    -0.197511482761E+02    0.14832E-02   -0.40661E-03 69217   0.468E-01    0.231E-01
DAV:   3    -0.197507218018E+02    0.42647E-03   -0.12704E-03 58042   0.246E-01    0.281E-02
DAV:   4    -0.197507253063E+02   -0.35045E-05   -0.35752E-05 62690   0.428E-02    0.120E-02
DAV:   5    -0.197507258165E+02   -0.51013E-06   -0.63658E-07 57149   0.654E-03
   1 F= -.19750726E+02 E0= -.19750697E+02  d E =-.580287E-04

SnPb8, as DFT relaxed it:
I4/mmm; a 10.501, b 10.501, c 4.955, α 90.0, β 90.0, γ 90.0
Sn 2a 0.000 0.000 0.000
Pb 8h 0.164 0.836 0.500
Pb 8i 0.832 0.500 0.500
Sn has 12 neighbours at 3.47–3.49 Å; Pb has 12 neighbours at 3.44–3.56 Å.

The relaxation of SnPb8 on the coarser k-mesh, printed by the script:
step   energy/eV  volume/Å³  force/(eV/Å)  pressure/GPa  cycles
   1   -468.6083    279.505        0.0737        -1.012       9
   2  -468.62572    273.952        0.0726        -0.139      12
   3  -468.64743    273.684        0.0208        -0.097      13
   4  -468.64904    272.994        0.0086         0.054      11
   5  -468.64948    273.197        0.0057         0.016      11

VASP's OSZICAR for SnPb8, on the final 8×5×5 k-mesh:
       N       E                     dE             d eps       ncg     rms          rms(c)
DAV:   1    -0.468711183466E+03   -0.46871E+03   -0.17133E+00 14039   0.183E+01    0.704E-01
DAV:   2    -0.468715981224E+03   -0.47978E-02   -0.20426E-01 17603   0.532E+00    0.406E-01
DAV:   3    -0.468720937476E+03   -0.49563E-02   -0.27397E-02 17288   0.177E+00    0.216E-01
DAV:   4    -0.468722797519E+03   -0.18600E-02   -0.42866E-03 17296   0.586E-01    0.631E-02
DAV:   5    -0.468722812174E+03   -0.14655E-04   -0.97309E-04 14791   0.319E-01    0.144E-02
DAV:   6    -0.468722732786E+03    0.79388E-04   -0.75986E-05 15121   0.999E-02    0.834E-03
DAV:   7    -0.468722742643E+03   -0.98578E-05   -0.58659E-06  7767   0.470E-02    0.310E-03
DAV:   8    -0.468722749211E+03   -0.65675E-05   -0.14744E-06  6753   0.277E-02    0.118E-03
DAV:   9    -0.468722751168E+03   -0.19566E-05   -0.91186E-07  6462   0.225E-02
   1 F= -.46872275E+03 E0= -.46871517E+03  d E =-.151531E-01

Sn2Pb13, as DFT relaxed it:
P-1; a 7.686, b 7.959, c 8.596, α 67.4, β 68.7, γ 84.4
Sn 2i 0.466 0.128 0.806
Pb 2i 0.923 0.263 0.604
Pb 1a 0.000 0.000 0.000
Pb 2i 0.333 0.670 0.002
Pb 2i 0.269 0.936 0.600
Pb 2i 0.601 0.603 0.595
Pb 2i 0.140 0.467 0.798
Pb 2i 0.206 0.198 0.195
Sn has 12 neighbours at 3.37–3.58 Å; Pb has 12 neighbours at 3.37–3.61 Å.

The relaxation of Sn2Pb13 on the coarser k-mesh, printed by the script:
step   energy/eV  volume/Å³  force/(eV/Å)  pressure/GPa  cycles
   1  -770.18576    461.958        0.0827        -0.959       9
   2  -770.19986    452.754        0.1111        -0.126      10
   3  -770.23893    452.618          0.09         0.206      11
   4   -770.2519    453.888        0.0207        -0.042      13
   5  -770.25214     453.57        0.0739        -0.041      12
   6  -770.26696    453.668         0.059        -0.073      12
   7  -770.29379    453.084        0.0838         0.012      12
   8  -770.31055    452.168        0.1369         0.143      12
   9   -770.3401    451.054        0.2383         0.313      12
  10  -770.34075    449.672        0.3667         0.566      11
  11  -770.36523    450.524         0.294         0.407      13
  12  -770.39228    451.152        0.2287         0.286      13
  13  -770.43126    450.442        0.1685         0.355      11
  14    -770.478    451.352        0.1544         0.265      12
  15  -770.50337    451.497         0.113         0.281      11
  16  -770.53444    453.666        0.1616         0.063      11
  17  -770.54885    453.195        0.1924          0.11      11
  18  -770.57271    451.817        0.2012         0.188      12
  19  -770.59399    450.075        0.1658         0.377      13
  20  -770.62017    449.869        0.1438         0.383      13
  21  -770.68812    450.367        0.1658          0.29      12
  22  -770.73671    451.514        0.1711         0.112      11
  23  -770.77968    452.498        0.1075        -0.006      11
  24  -770.80838    453.036        0.0803        -0.023      11
  25  -770.82086    453.843        0.0577         -0.15      11
  26  -770.84384     453.34        0.0688        -0.149      11
  27  -770.85239     451.45        0.1146         0.103      11
  28  -770.86663    451.719         0.077         0.038      13
  29   -770.8712    452.119        0.0308         0.004      13
  30  -770.87537    452.348        0.0306        -0.026      12
  31  -770.88101    451.957        0.0304        -0.008      12
  32  -770.86579    451.957        0.0496        -0.078      10
  33  -770.84296    442.977        0.0405         0.975      10
  34  -770.87211    451.405        0.0325          0.04      13
  35  -770.88508    451.209        0.0104         0.041      11
  36  -770.88483     451.98        0.0118        -0.017      11
  37  -770.88866    451.745        0.0098         0.004      12

VASP's OSZICAR for Sn2Pb13, on the final 5×5×5 k-mesh:
       N       E                     dE             d eps       ncg     rms          rms(c)
DAV:   1    -0.770663936062E+03   -0.77066E+03   -0.27844E+00 24910   0.182E+01    0.887E-01
DAV:   2    -0.770672709136E+03   -0.87731E-02   -0.30475E-01 26090   0.537E+00    0.516E-01
DAV:   3    -0.770685675169E+03   -0.12966E-01   -0.90309E-02 32870   0.298E+00    0.298E-01
DAV:   4    -0.770689060747E+03   -0.33856E-02   -0.64622E-03 25570   0.109E+00    0.165E-01
DAV:   5    -0.770689917844E+03   -0.85710E-03   -0.36902E-03 31390   0.416E-01    0.245E-02
DAV:   6    -0.770689815088E+03    0.10276E-03   -0.44715E-04 26390   0.288E-01    0.690E-03
DAV:   7    -0.770689802609E+03    0.12479E-04   -0.29181E-05 20520   0.558E-02    0.446E-03
DAV:   8    -0.770689800076E+03    0.25322E-05   -0.46630E-06 11330   0.525E-02
   1 F= -.77068980E+03 E0= -.77067377E+03  d E =-.320668E-01

SnPb7, as DFT relaxed it:
Fm-3m; a 9.901, b 9.901, c 9.901, α 90.0, β 90.0, γ 90.0
Sn 4a 0.000 0.000 0.000
Pb 24d 0.000 0.250 0.750
Pb 4b 0.500 0.000 0.000
Sn has 12 neighbours at 3.50 Å; Pb has 12 neighbours at 3.50 Å.

The relaxation of SnPb7 on the coarser k-mesh, printed by the script:
step   energy/eV  volume/Å³  force/(eV/Å)  pressure/GPa  cycles
   1  -413.20035    247.596             0        -0.977      11
   2  -413.21489    242.677             0        -0.068      11

VASP's OSZICAR for SnPb7, on the final 6×6×6 k-mesh:
       N       E                     dE             d eps       ncg     rms          rms(c)
DAV:   1    -0.412989569522E+03   -0.41299E+03   -0.15203E+00  3336   0.180E+01    0.660E-01
DAV:   2    -0.412995384701E+03   -0.58152E-02   -0.18272E-01  4348   0.553E+00    0.387E-01
DAV:   3    -0.412999846654E+03   -0.44620E-02   -0.24165E-02  3888   0.190E+00    0.203E-01
DAV:   4    -0.413001477694E+03   -0.16310E-02   -0.33585E-03  4184   0.584E-01    0.766E-02
DAV:   5    -0.413001539861E+03   -0.62168E-04   -0.11064E-03  4320   0.231E-01    0.112E-02
DAV:   6    -0.413001510423E+03    0.29438E-04   -0.34011E-05  2812   0.606E-02    0.701E-03
DAV:   7    -0.413001505694E+03    0.47290E-05   -0.45852E-06  2160   0.272E-02    0.199E-03
DAV:   8    -0.413001507084E+03   -0.13893E-05   -0.10541E-06  1688   0.279E-02
   1 F= -.41300151E+03 E0= -.41297681E+03  d E =-.493960E-01

Further known sources of error: the mesh of k-points or wave vectors.
